# Phonons of Fr in DFT: Fr3Pd5

Calculated with VASP (r²SCAN+rVV10) and phonopy.

## The displacements

| Run | Atom | Displacement (Å) | Energy above the undisplaced cell (meV) | Restoring force over displacement (eV/Å²) | Electronic steps |
| --- | --- | --- | --- | --- | --- |
| 1 | Fr 1 | −0.0115 0.0115 0.0115 | 0.05 | 0.288 | 11 |
| 2 | Fr 1 | 0.0115 −0.0115 −0.0115 | 0.05 | 0.290 | 11 |

## The run that the report quotes

```
DAV:   5    -0.495290408740E+03   -0.70110E-04   -0.60137E-04   736   0.104E-01    0.384E-02
DAV:   6    -0.495290542938E+03   -0.13420E-03   -0.11466E-04   792   0.462E-02    0.296E-02
DAV:   7    -0.495290733043E+03   -0.19010E-03   -0.50609E-04   560   0.119E-01    0.166E-02
DAV:   8    -0.495290729897E+03    0.31455E-05   -0.17976E-05   632   0.194E-02    0.832E-03
DAV:   9    -0.495290729328E+03    0.56997E-06   -0.11459E-06   436   0.498E-03    0.351E-03
DAV:  10    -0.495290728397E+03    0.93082E-06   -0.21563E-07   396   0.273E-03    0.696E-04
DAV:  11    -0.495290728466E+03   -0.69530E-07   -0.71095E-08   356   0.149E-03
   1 F= -.49529073E+03 E0= -.49523412E+03  d E =-.113225E+00
```

```
  FREE ENERGIE OF THE ION-ELECTRON SYSTEM (eV)
  ---------------------------------------------------
  free  energy   TOTEN  =      -495.29072847 eV

  energy  without entropy=     -495.17750361  energy(sigma->0) =     -495.23411604
 POSITION                                       TOTAL-FORCE (eV/Angst)
 -----------------------------------------------------------------------------------
     -6.08289      6.08289      6.08289        -0.003345      0.003345      0.003345
     -3.04722      3.04722      3.04722         0.002778     -0.002778     -0.002778
      3.04722     -3.04722      3.04722         0.000759     -0.000759      0.001286
      0.00000      0.00000      6.09444        -0.000290      0.000290     -0.000915
      3.04722      3.04722     -3.04722         0.000759      0.001286     -0.000759
      0.00000      6.09444      0.00000        -0.000290     -0.000915      0.000290
      6.09444      0.00000      0.00000         0.000915      0.000290      0.000290
      3.04722      3.04722      3.04722        -0.001286     -0.000759     -0.000759
 -----------------------------------------------------------------------------------
    total drift:                                0.000008     -0.000008     -0.000008
```

## Frequencies at the wave vectors that the supercell holds, in THz

(0.000, 0.500, 0.500): 0.12 0.42 0.89

(0.500, 0.500, 0.500): 0.76 0.76 0.76

Further known sources of error: the mesh of k-points or wave vectors.
